# Local structure and the atoms' vibrations: TiMn2Se4O2, polymorph F2

The nominal charges in TiMn2Se4O2 are Ti +4, Mn +4, Se -2 and O -2.

Local structure and the atoms' vibrations of polymorph F2: near contacts, from the learned potential's harmonic phonons
Polymorph F2's values are those of ordering F2-1 (P2_1, 54 atoms) alone. It stands for 100% of the weight at 300 K, which is its own and that of any other orderings that weren't calculated and are assigned to it. It is periodic, so disorder among the sites isn't included.
| Pair | Contacts in the primitive cell | Mean length (Å) | Static variance (Å²) | Thermal σ² at 20 K (Å²) | At 300 K | Range of lengths (Å) | Range of σ² at 300 K |
| --- | --- | --- | --- | --- | --- | --- | --- |
| Ti–O | 18 | 1.852 | 0.0014 | 0.0025 | 0.0031 | 1.802 to 1.910 | 0.0024 to 0.0036 |
| Mn–O | 16 | 2.107 | 0.0023 | 0.0038 | 0.0065 | 2.025 to 2.169 | 0.0044 to 0.0079 |
| Ti–Se | 18 | 2.729 | 0.0044 | 0.0028 | 0.0076 | 2.650 to 2.857 | 0.0057 to 0.0114 |
| Mn–Se | 52 | 2.707 | 0.0097 | 0.0033 | 0.0111 | 2.565 to 2.936 | 0.0055 to 0.0301 |
| Se–Se | 12 | 2.377 | 0.0002 | 0.0016 | 0.0029 | 2.352 to 2.390 | 0.0025 to 0.0033 |

The atoms' vibrations in F2, where β is the reduced partition function ratio for a nominal isotope one unit heavier than the element's mean mass
| Element | Kinetic energy at 300 K (meV) | Mean force constant (N/m) | 1000 ln β per mass unit at 300 K | At 600 K |
| --- | --- | --- | --- | --- |
| O | 51.46 | 179 | 28.85 | 7.81 |
| Ti | 46.90 | 335 | 6.43 | 1.71 |
| Mn | 40.86 | 93 | 1.44 | 0.37 |
| Se | 40.77 | 127 | 0.96 | 0.24 |

Limits and warnings
The motion is harmonic, so the peaks are symmetric. These values have no error bar of their own.
The potential has no spins, so magnetic order, its heat capacity and its coupling to the lattice are left out.
For Mn in F2 46% of the rms force isn't harmonic at 600 K, so that element's motion is rough from there.
No separate long-range electric term is added to the phonons, so the splitting of longitudinal from transverse optical modes is missing at Γ and rough near it.

Wall time and hardware
The phonons, the pair distributions and the neutron spectra together, in the learned potential, for F2 (54 atoms in the cell): 85 s on one H100 and 20 CPU cores, both shared with up to five other calculations.
